# A pull to the peak of the stress for F1-1: K2Rb2AgHgAs6S18

Its self-consistent runs, the preliminary ones and those for corrections included. Energies and band edges depend on the program, functional, cutoff and k-points. A gap that is reported also takes in k-points off these meshes
| Program | Functional | Cutoff (eV) | Cell | Å³/atom | k-points | Energy (eV) | Band edges on its mesh (eV) | Pressure (GPa) | Largest force (eV/Å) |
| --- | --- | --- | --- | --- | --- | --- | --- | --- | --- |
| Our DFT code | r2scan+rvv10 | 500 | Rb4K4Ag2Hg2As12S36 | 26.702 | 6 | −153101.44653 | 4.6052 6.3643 | −0.000 | 0.0114 |
| Our DFT code | r2scan+rvv10 | 500 | Rb4K4Ag2Hg2As12S36 | 26.702 | 19 | −153101.44686 | 4.6073 6.3643 | −0.001 | 0.0117 |
| Our DFT code | r2scan+rvv10 | 500 | Rb4K4Ag2Hg2As12S36 | 26.818 | 8 | −153101.43751 | 4.5526 6.3311 | −0.067 | 0.0019 |
| Our DFT code | r2scan+rvv10 | 500 | Rb4K4Ag2Hg2As12S36 | 27.087 | 8 | −153101.42541 | 4.4510 6.2211 | −0.212 | 0.0013 |
| Our DFT code | r2scan+rvv10 | 500 | Rb4K4Ag2Hg2As12S36 | 27.087 | 8 | −153101.42538 | 4.4525 6.2593 | −0.206 | 0.0021 |
| Our DFT code | r2scan+rvv10 | 500 | Rb4K4Ag2Hg2As12S36 | 26.817 | 8 | −153101.42831 | 4.5571 6.3302 | −0.058 | 0.0008 |
| Our DFT code | r2scan+rvv10 | 500 | Rb4K4Ag2Hg2As12S36 | 26.817 | 8 | −153101.42554 | 4.5603 6.3407 | −0.074 | 0.0011 |
| Our DFT code | r2scan+rvv10 | 500 | Rb4K4Ag2Hg2As12S36 | 26.817 | 8 | −153101.43471 | 4.5462 6.3556 | −0.069 | 0.0018 |
| Our DFT code | r2scan+rvv10 | 500 | Rb4K4Ag2Hg2As12S36 | 26.795 | 8 | −153101.43883 | 4.5578 6.3415 | −0.054 | 0.0013 |
| Our DFT code | r2scan+rvv10 | 500 | Rb4K4Ag2Hg2As12S36 | 27.050 | 8 | −153101.31993 | 4.4303 6.2858 | −0.173 | 0.0012 |
| Our DFT code | r2scan+rvv10 | 500 | Rb4K4Ag2Hg2As12S36 | 27.123 | 8 | −153101.32081 | 4.4028 6.2617 | −0.210 | 0.0013 |
| Our DFT code | r2scan+rvv10 | 500 | Rb4K4Ag2Hg2As12S36 | 27.517 | 8 | −153100.98036 | 4.2401 6.1593 | −0.321 | 0.0014 |
| Our DFT code | r2scan+rvv10 | 500 | Rb4K4Ag2Hg2As12S36 | 27.624 | 8 | −153100.98285 | 4.2025 6.1173 | −0.367 | 0.0006 |
| Our DFT code | r2scan+rvv10 | 500 | Rb4K4Ag2Hg2As12S36 | 27.631 | 8 | −153100.98305 | 4.2009 6.1159 | −0.368 | 0.0009 |
| Our DFT code | r2scan+rvv10 | 500 | Rb4K4Ag2Hg2As12S36 | 28.092 | 8 | −153100.52505 | 4.0339 5.9725 | −0.370 | 0.0020 |
| Our DFT code | r2scan+rvv10 | 500 | Rb4K4Ag2Hg2As12S36 | 28.232 | 8 | −153100.53362 | 3.9836 5.9340 | −0.405 | 0.0011 |
| Our DFT code | r2scan+rvv10 | 500 | Rb4K4Ag2Hg2As12S36 | 28.790 | 8 | −153100.34512 | 3.8660 5.7448 | −0.491 | 0.0002 |
| Our DFT code | r2scan+rvv10 | 500 | Rb4K4Ag2Hg2As12S36 | 28.079 | 8 | −153100.49358 | 4.0317 5.9586 | −0.296 | 0.0015 |
| Our DFT code | r2scan+rvv10 | 500 | Rb4K4Ag2Hg2As12S36 | 27.565 | 8 | −153100.51230 | 4.2021 6.1475 | −0.075 | 0.0012 |
| Our DFT code | r2scan+rvv10 | 500 | Rb4K4Ag2Hg2As12S36 | 27.706 | 8 | −153100.51595 | 4.1533 6.1046 | −0.137 | 0.0007 |
| Our DFT code | r2scan+rvv10 | 500 | Rb4K4Ag2Hg2As12S36 | 27.701 | 8 | −153100.51620 | 4.1554 6.1105 | −0.132 | 0.0016 |
| Our DFT code | r2scan+rvv10 | 500 | Rb4K4Ag2Hg2As12S36 | 27.937 | 8 | −153100.76271 | 4.0869 6.0211 | −0.407 | 0.0013 |
| Our DFT code | r2scan+rvv10 | 500 | Rb4K4Ag2Hg2As12S36 | 28.516 | 8 | −153100.31984 | 3.9015 5.8653 | −0.324 | 0.0004 |
| Our DFT code | r2scan+rvv10 | 500 | Rb4K4Ag2Hg2As12S36 | 28.483 | 8 | −153100.48097 | 3.9394 5.8798 | −0.362 | 0.0005 |
| Our DFT code | r2scan+rvv10 | 500 | Rb4K4Ag2Hg2As12S36 | 28.229 | 8 | −153100.52051 | 3.9901 5.9187 | −0.320 | 0.0007 |
| Our DFT code | r2scan+rvv10 | 500 | Rb4K4Ag2Hg2As12S36 | 27.857 | 8 | −153100.55720 | 4.1042 6.0193 | −0.200 | 0.0010 |
| Our DFT code | r2scan+rvv10 | 500 | Rb4K4Ag2Hg2As12S36 | 26.939 | 8 | −153100.51999 | 4.4567 6.3868 | 0.239 | 0.0019 |
| Our DFT code | r2scan+rvv10 | 500 | Rb4K4Ag2Hg2As12S36 | 27.611 | 8 | −153100.57350 | 4.1920 6.1336 | −0.084 | 0.0012 |
| Our DFT code | r2scan+rvv10 | 500 | Rb4K4Ag2Hg2As12S36 | 27.617 | 8 | −153100.57520 | 4.1872 6.1292 | −0.090 | 0.0010 |
| Our DFT code | r2scan+rvv10 | 500 | Rb4K4Ag2Hg2As12S36 | 27.610 | 8 | −153100.57554 | 4.1907 6.1362 | −0.084 | 0.0007 |
| Our DFT code | r2scan+rvv10 | 500 | Rb4K4Ag2Hg2As12S36 | 27.617 | 8 | −153100.57562 | 4.1878 6.1350 | −0.087 | 0.0010 |
| Our DFT code | r2scan+rvv10 | 500 | Rb4K4Ag2Hg2As12S36 | 28.086 | 8 | −153100.64836 | 4.0336 5.9763 | −0.409 | 0.0011 |
| Our DFT code | r2scan+rvv10 | 500 | Rb4K4Ag2Hg2As12S36 | 28.376 | 8 | −153100.42037 | 3.9365 5.8944 | −0.392 | 0.0006 |
| Our DFT code | r2scan+rvv10 | 500 | Rb4K4Ag2Hg2As12S36 | 28.402 | 8 | −153100.42098 | 3.9259 5.8857 | −0.401 | 0.0017 |
